# Self-consistent phonons for F1-1: Si4SnPbO12

Its self-consistent runs, the preliminary ones and those for corrections included. Energies and band edges depend on the cutoff and k-points, and different programs and functionals share no zero. A gap that is reported also takes in k-points off these meshes
| Program | Functional | Cutoff (eV) | Cell | Å³/atom | k-points | Energy (eV) | Band edges on its mesh (eV) | Pressure (GPa) | Largest force (eV/Å) |
| --- | --- | --- | --- | --- | --- | --- | --- | --- | --- |
| Our DFT code | r2scan+rvv10 | 500 | Pb1Sn1Si4O12 | 9.348 | 12 | −27341.16239 | 9.0552 11.3514 | −0.421 | 0.0342 |
| Our DFT code | r2scan+rvv10 | 500 | Pb1Sn1Si4O12 | 9.333 | 12 | −27341.16291 | 9.0797 11.3997 | 0.007 | 0.0021 |
| Our DFT code | r2scan+rvv10 | 500 | Pb1Sn1Si4O12 | 9.333 | 40 | −27341.16310 | 9.0902 11.3999 | 0.009 | 0.0018 |
| Our DFT code | r2scan+rvv10 | 500 | Pb1Sn1Si4O12 | 9.333 | 41 | −27341.16317 | 9.0795 11.5815 | 0.009 | 0.0018 |
| Our DFT code | r2scan+rvv10 | 500 | Pb3Sn3Si12O36 | 9.427 | 14 | −82019.96788 | 9.2145 11.1818 | −1.031 | 3.9204 |
| Our DFT code | r2scan+rvv10 | 500 | Pb3Sn3Si12O36 | 9.427 | 14 | −82020.42081 | 9.1942 11.3410 | −1.272 | 3.0537 |
| Our DFT code | r2scan+rvv10 | 500 | Pb3Sn3Si12O36 | 9.427 | 14 | −82020.31632 | 9.0783 11.2395 | 0.431 | 4.3417 |
| Our DFT code | r2scan+rvv10 | 500 | Pb3Sn3Si12O36 | 9.427 | 14 | −82020.49822 | 9.1246 11.1656 | −1.304 | 4.3730 |
| Our DFT code | r2scan+rvv10 | 500 | Pb3Sn3Si12O36 | 9.427 | 14 | −82019.93793 | 9.2256 11.2537 | −0.545 | 4.9612 |
| Our DFT code | r2scan+rvv10 | 500 | Pb3Sn3Si12O36 | 9.427 | 14 | −82020.24463 | 9.1316 11.4198 | −0.761 | 4.0396 |
| Our DFT code | r2scan+rvv10 | 500 | Pb3Sn3Si12O36 | 9.427 | 14 | −82020.23870 | 9.1541 11.3722 | −0.405 | 3.1151 |
| Our DFT code | r2scan+rvv10 | 500 | Pb3Sn3Si12O36 | 9.427 | 14 | −82020.48172 | 9.5352 11.1910 | −1.407 | 3.3634 |
| Our DFT code | r2scan+rvv10 | 500 | Pb3Sn3Si12O36 | 9.427 | 14 | −82020.88803 | 9.1786 11.3716 | −1.714 | 3.5147 |
| Our DFT code | r2scan+rvv10 | 500 | Pb3Sn3Si12O36 | 9.427 | 14 | −82020.47435 | 9.0713 11.0978 | 0.085 | 5.1002 |
| Our DFT code | r2scan+rvv10 | 500 | Pb3Sn3Si12O36 | 9.427 | 14 | −82020.13745 | 9.1685 11.2713 | −1.612 | 3.6058 |
| Our DFT code | r2scan+rvv10 | 500 | Pb3Sn3Si12O36 | 9.427 | 14 | −82020.10553 | 9.1520 11.4416 | −1.810 | 3.3752 |
